# A search for spin spirals for S1: CuBPbBr7

Its self-consistent runs, the preliminary ones and those for corrections included. Energies and band edges depend on the program, functional, cutoff and k-points. A gap that is reported also takes in k-points off these meshes
| Program | Functional | Cutoff (eV) | Cell | Å³/atom | k-points | Energy (eV) | Band edges on its mesh (eV) | Pressure (GPa) | Largest force (eV/Å) |
| --- | --- | --- | --- | --- | --- | --- | --- | --- | --- |
| Our DFT code | r2scan+rvv10 (spin) | 500 | Pb4Cu4B4Br28 | 29.669 | 19 | −153003.76510 | 2.8745 3.8885 | −0.062 | 0.0498 |
| Our DFT code | r2scan+rvv10 (spin) | 500 | Pb2Cu2B2Br14 | 29.669 | 38 | −76501.83148 | 3.0468 3.7089 | −0.032 | 0.0232 |
| Our DFT code | r2scan+rvv10 (spin) | 500 | Pb4Cu4B4Br28 | 29.669 | 19 | −153003.76045 | 2.8870 3.8819 | −0.062 | 0.0466 |
| Our DFT code | r2scan+rvv10 (spin) | 500 | Pb4Cu4B4Br28 | 29.669 | 18 | −153003.76032 | 2.8874 3.8778 | −0.062 | 0.0467 |
| Our DFT code | r2scan+rvv10 (spin) | 500 | Pb4Cu4B4Br28 | 29.669 | 18 | −153003.76515 | 2.8733 3.8886 | −0.062 | 0.0497 |
| Our DFT code | r2scan+rvv10 (spin) | 500 | Pb4Cu4B4Br28 | 29.669 | 19 | −153003.66275 | 3.0462 3.7004 | −0.032 | 0.0231 |
| Our DFT code | r2scan+rvv10 (spin) | 500 | Pb4Cu4B4Br28 | 29.669 | 19 | −153003.73692 | 3.1344 3.7545 | −0.035 | 0.0239 |
| Our DFT code | r2scan+rvv10 (spin) | 500 | Pb4Cu4B4Br28 | 29.669 | 18 | −153003.76506 | 2.8766 3.8883 | −0.062 | 0.0498 |
| Our DFT code | r2scan+rvv10 (spin) | 500 | Pb4Cu4B4Br28 | 29.669 | 19 | −153003.73665 | 3.1387 3.7449 | −0.034 | 0.0239 |
| Our DFT code | r2scan+rvv10 (spin) | 500 | Pb2Cu2B2Br14 | 29.669 | 38 | −76501.86832 | 3.1386 3.7449 | −0.035 | 0.0239 |
| Our DFT code | r2scan+rvv10 (spin) | 500 | Pb4Cu4B4Br28 | 29.669 | 18 | −153003.73667 | 3.1375 3.7464 | −0.034 | 0.0239 |
| Our DFT code | r2scan+rvv10 (spin) | 500 | Pb4Cu4B4Br28 | 29.669 | 19 | −153003.73666 | 3.1417 3.7462 | −0.035 | 0.0239 |
| Our DFT code | r2scan+rvv10 (spin) | 500 | Pb4Cu4B4Br28 | 29.669 | 18 | −153003.73664 | 3.1417 3.7486 | −0.034 | 0.0239 |

Further known sources of error: the PAW files or their frozen cores.
